# Local structure and the atoms' vibrations: Mn3Sn2SO9, polymorph S3

The nominal charges in Mn3Sn2SO9 are Mn +4, Sn +4, S -2 and O -2.

Local structure and the atoms' vibrations of polymorph S3: near contacts, from the learned potential's harmonic phonons
| Pair | Contacts in the primitive cell | Mean length (Å) | Static variance (Å²) | Thermal σ² at 20 K (Å²) | At 300 K | Range of lengths (Å) | Range of σ² at 300 K |
| --- | --- | --- | --- | --- | --- | --- | --- |
| S–O | 3 | 1.543 | 0.0001 | 0.0018 | 0.0018 | 1.533 to 1.552 | 0.0018 to 0.0019 |
| Mn–O from 2.04 Å | 14 | 2.146 | 0.0059 | 0.0037 | 0.0069 | 2.040 to 2.266 | 0.0040 to 0.0133 |
| Mn–O from 2.48 Å | 1 | 2.485 | 0.0000 | 0.0069 | 0.0263 | 2.485 to 2.485 | 0.0263 to 0.0263 |
| Sn–O | 12 | 2.059 | 0.0014 | 0.0024 | 0.0032 | 2.001 to 2.127 | 0.0024 to 0.0041 |

The atoms' vibrations in S3, where β is the reduced partition function ratio for a nominal isotope one unit heavier than the element's mean mass
| Element | Kinetic energy at 300 K (meV) | Mean force constant (N/m) | 1000 ln β per mass unit at 300 K | At 600 K |
| --- | --- | --- | --- | --- |
| O | 55.03 | 237 | 36.99 | 10.21 |
| S | 60.95 | 700 | 25.94 | 7.55 |
| Mn | 41.95 | 144 | 2.20 | 0.57 |
| Sn | 43.40 | 464 | 1.49 | 0.39 |

Limits and warnings
The motion is harmonic, so the peaks are symmetric. These values have no error bar of their own.
The potential has no spins, so magnetic order, its heat capacity and its coupling to the lattice are left out.
No separate long-range electric term is added to the phonons, so the splitting of longitudinal from transverse optical modes is missing at Γ and rough near it.

Wall time and hardware
The phonons, the pair distributions and the neutron spectra together, in the learned potential, for S3 (15 atoms in the cell): 23 s on one H100 and 20 CPU cores, both shared with up to five other calculations.
